# Thermoelectric transport: K2CrPdO5, polymorph S10

The nominal charges in K2CrPdO5 are K +1, Cr +6, Pd +2 and O -2.

Seebeck coefficient from the bands alone at 300 K, by net doping, for S10 with a gap of 2.05 eV, in μV/K (VASP, r²SCAN without spin–orbit coupling; BoltzTraP2; ± is the largest change with a tenth of the k-points left out)
| State | Carriers | 10¹⁸ per cm³ | 10¹⁹ | 10²⁰ | 10¹⁹, with the rate following the density of states |
| --- | --- | --- | --- | --- | --- |
| S10 | holes | +615 | +416 ± 1 | +213 | +459 |
| S10 | electrons (too heavy for band transport) | −720 | −522 ± 2 | −323 | −524 |

No power factor or zT
Neither is given for holes and electrons, since their scattering wasn't calculated.
